# The melt: density, structure, diffusion, conductivity and viscosity: Sm4Au3Br11, polymorph S3

The nominal charges in Sm4Au3Br11 are Sm +2, Au +1 and Br -1.

Molten Sm4Au3Br11 at zero pressure in the learned potential (216 atoms, classical nuclei, 20 ps for the density and 50 ps for the rest); ± is from blocks of the runs, and the density's is doubled for their correlation
T (K)  density (g/cm³)  viscosity (mPa s)  σ, nominal ions independent (S/cm)  σ, all together (S/cm)
1060   5.400 ± 0.051    2.13 ± 0.31        1.08 ± 0.05                         1.52 ± 0.35
1210   5.214 ± 0.059    1.80 ± 0.35        1.83 ± 0.12                         2.18 ± 0.56
1360   4.991 ± 0.082    1.34 ± 0.29        1.93 ± 0.09                         3.25 ± 0.72

Each run's volume; one that boiled, drifted steadily by over 6%, or is hotter than one that swelled is left out of the other blocks
T (K)  over the crystal's at rest  drift in the run (%)  kept
1060   1.23 ± 0.01                 0.9                   yes
1210   1.27 ± 0.01                 -1.1                  yes
1360   1.33 ± 0.02                 2.2                   yes

Straight lines from 1060 to 1360 K, against the temperatures found
volume expansion (10⁻⁶/K)  256 ± 63
heat capacity (k/atom)     4.25 ± 0.30

Diffusion in the melt (10⁻⁵ cm²/s), not corrected for the small box, which lowers it; ± is from resampling the atoms
element  1060 K       1210 K       1360 K
Br       1.39 ± 0.08  3.13 ± 0.19  3.88 ± 0.20
Sm       1.24 ± 0.10  2.38 ± 0.28  2.86 ± 0.25
Au       1.37 ± 0.15  2.01 ± 0.19  2.92 ± 0.20

First neighbours in the melt at 1060 K, to the nearest bin of 0.05 Å, for pairs with a first shell or a smoothed g(r) of 1.5 or more; a shell is doubtful if g(r) has an earlier minimum, if it ends within 0.3 Å of the range gathered, or if a hotter run lacks it or has its peak over 0.2 Å away
pair   peak (Å)  its g  counted to (Å)  second round the first  first round the second  shell
Br–Br  3.78      2.4    5.10            9.82                    9.82                    clear
Br–Sm  2.88      6.0    4.25            2.46                    6.77                    clear
Sm–Sm  4.58      1.9                                                                    not counted: its tallest peak, with no clear end
Au–Au  2.78      27.7                                                                   not counted: its tallest peak, with no clear end

Configurations for which the potential warned that its answers are less reliable, which the errors here leave out
in                    share (%)
the runs of the melt  19

Wall time and hardware
Molecular dynamics of the melt at three temperatures in the learned potential, 216 atoms, 87405 configurations: 162 s on one NVIDIA H100 shared with up to 1 other run
